# Thermodynamic integration for F1-1: BeXe5Cl12

Its self-consistent runs, the preliminary ones and those for corrections included. Energies and band edges depend on the cutoff and k-points, and different programs and functionals share no zero
| Program | Functional | Cutoff (eV) | Cell | Å³/atom | k-points | Energy (eV) | Pressure (GPa) | Largest force (eV/Å) |
| --- | --- | --- | --- | --- | --- | --- | --- | --- |
| VASP | r2scan+rvv10 | 600 | Be2Xe10Cl24 | 35.397 | 6 | −393.56438 | 0.038 | 0.0292 |
| VASP | r2scan+rvv10 | 600 | Be4Xe20Cl48 | 38.458 | 2 | −783.23228 | 0.156 | 1.4828 |
| VASP | r2scan+rvv10 | 600 | Be4Xe20Cl48 | 40.210 | 2 | −783.48021 | −0.115 | 1.4255 |
| VASP | r2scan+rvv10 | 600 | Be4Xe20Cl48 | 41.266 | 2 | −781.43562 | 0.061 | 2.4310 |
| VASP | r2scan+rvv10 | 600 | Be4Xe20Cl48 | 36.279 | 2 | −786.22615 | 0.089 | 0.8196 |
| VASP | r2scan+rvv10 | 600 | Be4Xe20Cl48 | 45.031 | 2 | −781.00240 | 0.002 | 2.0584 |
| VASP | r2scan+rvv10 | 600 | Be4Xe20Cl48 | 41.678 | 2 | −782.36138 | −0.079 | 2.1014 |
| VASP | r2scan+rvv10 | 600 | Be4Xe20Cl48 | 39.430 | 2 | −783.63800 | −0.261 | 1.5799 |
| VASP | r2scan+rvv10 | 600 | Be4Xe20Cl48 | 37.371 | 2 | −784.69499 | −0.151 | 1.5846 |
| VASP | r2scan+rvv10 | 600 | Be4Xe20Cl48 | 41.158 | 2 | −781.94175 | 0.066 | 2.4841 |
| VASP | r2scan+rvv10 | 600 | Be4Xe20Cl48 | 38.346 | 2 | −785.22755 | −0.394 | 1.9150 |
| VASP | r2scan+rvv10 | 600 | Be4Xe20Cl48 | 36.985 | 2 | −786.08771 | −0.114 | 0.7965 |
| VASP | r2scan+rvv10 | 600 | Be4Xe20Cl48 | 36.650 | 2 | −785.69734 | 0.070 | 0.9998 |
| VASP | r2scan+rvv10 | 600 | Be4Xe20Cl48 | 43.162 | 2 | −779.85280 | −0.093 | 2.1716 |
